# Thermodynamic integration for F1-1: Lu6GeAu

Its self-consistent runs, the preliminary ones and those for corrections included. Energies and band edges depend on the cutoff and k-points, and different programs and functionals share no zero. VASP's pressures are less well converged than its energies
| Program | Functional | Cutoff (eV) | Cell | Å³/atom | k-points | Energy (eV) | Pressure (GPa) | Largest force (eV/Å) |
| --- | --- | --- | --- | --- | --- | --- | --- | --- |
| VASP | r2scan+rvv10 | 600 | Lu24Au4Ge4 | 25.677 | 20 | −1162.78922 | 0.649 | 0.0354 |
| VASP | r2scan+rvv10 | 600 | Lu48Au8Ge8 | 26.815 | 10 | −2303.58720 | 0.210 | 3.5347 |
| VASP | r2scan+rvv10 | 600 | Lu48Au8Ge8 | 28.000 | 10 | −2303.04353 | −0.853 | 3.4133 |
| VASP | r2scan+rvv10 | 600 | Lu48Au8Ge8 | 28.541 | 7 | −2286.88644 | −0.138 | 3.6126 |
| VASP | r2scan+rvv10 | 600 | Lu48Au8Ge8 | 25.906 | 8 | −2320.33430 | 0.577 | 1.8193 |
| VASP | r2scan+rvv10 | 600 | Lu48Au8Ge8 | 32.026 | 10 | −2274.62951 | −3.256 | 4.3489 |
| VASP | r2scan+rvv10 | 600 | Lu48Au8Ge8 | 28.926 | 10 | −2288.86187 | −1.582 | 3.6826 |
| VASP | r2scan+rvv10 | 600 | Lu48Au8Ge8 | 27.966 | 7 | −2308.33164 | −2.217 | 2.7746 |
| VASP | r2scan+rvv10 | 600 | Lu48Au8Ge8 | 26.546 | 8 | −2313.38015 | 0.206 | 2.6432 |
| VASP | r2scan+rvv10 | 600 | Lu48Au8Ge8 | 29.866 | 10 | −2289.55028 | −1.857 | 3.5742 |
| VASP | r2scan+rvv10 | 600 | Lu48Au8Ge8 | 26.739 | 10 | −2314.29280 | −0.612 | 2.7325 |
| VASP | r2scan+rvv10 | 600 | Lu48Au8Ge8 | 26.254 | 7 | −2320.01877 | −0.605 | 1.4208 |
| VASP | r2scan+rvv10 | 600 | Lu48Au8Ge8 | 26.714 | 8 | −2316.99883 | −0.996 | 2.4761 |
| VASP | r2scan+rvv10 | 600 | Lu48Au8Ge8 | 30.846 | 10 | −2273.39063 | −1.370 | 6.6520 |
